# A search for the first decomposition for S1: TiRe6Si2O18

Its self-consistent runs, the preliminary ones and those for corrections included. Energies and band edges depend on the cutoff and k-points, and different programs and functionals share no zero
| Program | Functional | Cutoff (eV) | Cell | Å³/atom | k-points | Energy (eV) | Pressure (GPa) | Largest force (eV/Å) |
| --- | --- | --- | --- | --- | --- | --- | --- | --- |
| VASP | r2scan+rvv10 (spin) | 500 | Re4O8 | 10.384 | 12 | −281.70602 |  | 0.0788 |
| VASP | r2scan+rvv10 | 600 | Re4O8 | 10.298 | 20 | −281.79584 | 0.060 | 0.0034 |
| VASP | r2scan+rvv10 (spin) | 500 | Re4O8 | 10.298 | 30 | −281.78414 |  | 0.0148 |
| VASP | r2scan+rvv10 | 500 | Re4O8 | 10.298 | 30 | −281.78414 |  | 0.0146 |
| VASP | r2scan+rvv10 (spin) | 500 | Re4O8 | 10.298 | 30 | −281.78413 |  | 0.0146 |
| VASP | r2scan+rvv10 (spin) | 500 | Re4O8 | 10.298 | 30 | −281.87657 |  | 0.1856 |
| VASP | r2scan+rvv10 (spin) | 500 | Re8O16 | 10.298 | 20 | −563.55415 |  | 0.0157 |
| VASP | r2scan+rvv10 | 500 | Re4O8 | 10.298 | 32 | −281.77643 |  | 0.0156 |
| VASP | r2scan+rvv10 (spin) | 500 | Re8O16 | 10.298 | 18 | −563.56925 |  | 0.0138 |
| VASP | r2scan+rvv10 (spin) | 600 | Re4O8 | 10.349 | 12 | −281.90241 | −0.031 | 0.0061 |
| VASP | r2scan+rvv10 (spin) | 600 | Re4O8 | 10.349 | 39 | −281.91360 | −0.166 | 0.0064 |
| VASP | r2scan+rvv10 (spin) | 500 | Si3O6 | 12.652 | 13 | −88.07432 |  | 0.0494 |
| VASP | r2scan+rvv10 | 600 | Si3O6 | 12.206 | 7 | −88.09408 | −0.076 | 0.0245 |
| VASP | r2scan+rvv10 | 600 | Si3O6 | 12.206 | 27 | −88.09413 | −0.070 | 0.0245 |
| VASP | r2scan+rvv10 (spin) | 500 | Ti4O8 | 10.222 | 16 | −146.40333 |  | 0.0331 |
| VASP | r2scan+rvv10 | 600 | Ti4O8 | 10.145 | 12 | −146.45188 | 0.024 | 0.0082 |
| VASP | r2scan+rvv10 | 600 | Ti4O8 | 10.145 | 39 | −146.45347 | 0.033 | 0.0082 |
| VASP | r2scan+rvv10 (spin) | 500 | Ti2O4 | 10.403 | 15 | −73.14892 |  | 0.0108 |
| VASP | r2scan+rvv10 | 600 | Ti2O4 | 10.331 | 12 | −73.17050 | 0.100 | 0.0048 |
| VASP | r2scan+rvv10 | 600 | Ti2O4 | 10.331 | 42 | −73.17343 | 0.074 | 0.0068 |
| VASP | r2scan+rvv10 (spin) | 500 | O8 | 12.975 | 12 | −45.84282 |  | 0.6843 |
| VASP | r2scan+rvv10 (spin) | 600 | O8 | 16.454 | 12 | −46.56323 | 0.071 | 0.0359 |
| VASP | r2scan+rvv10 (spin) | 600 | O8 | 16.398 | 9 | −46.56354 | 0.006 | 0.0043 |
| VASP | r2scan+rvv10 | 500 | O8 | 16.398 | 9 | −40.87206 |  | 0.2182 |
| VASP | r2scan+rvv10 (spin) | 500 | O8 | 16.398 | 9 | −46.54354 |  | 0.1065 |
| VASP | r2scan+rvv10 (spin) | 500 | O8 | 16.398 | 9 | −46.54154 |  | 0.0977 |
| VASP | r2scan+rvv10 (spin) | 500 | O16 | 16.398 | 9 | −93.06997 |  | 0.0946 |
| VASP | r2scan+rvv10 (spin) | 500 | O16 | 16.398 | 10 | −93.08560 |  | 0.0902 |
| VASP | r2scan+rvv10 (spin) | 600 | O8 | 16.398 | 26 | −46.56325 | −0.110 | 0.0046 |
| VASP | r2scan+rvv10 (spin) | 500 | O8 | 12.975 | 24 | −45.84319 |  | 0.6848 |
| VASP | r2scan+rvv10 (spin) | 500 | O8 | 12.975 | 24 | −46.15198 |  | 0.6853 |
| VASP | r2scan+rvv10 (spin) | 500 | O16 | 12.975 | 22 | −92.15458 |  | 0.7489 |
| VASP | r2scan+rvv10 (spin) | 500 | Re2O6 | 13.140 | 13 | −156.52302 |  | 0.0574 |
| VASP | r2scan+rvv10 | 600 | Re2O6 | 13.105 | 13 | −156.56424 | −0.053 | 0.0038 |
| VASP | r2scan+rvv10 (spin) | 500 | Re2O6 | 13.105 | 19 | −156.55957 |  | 0.0038 |
| VASP | r2scan+rvv10 | 500 | Re2O6 | 13.105 | 19 | −156.55958 |  | 0.0038 |
| VASP | r2scan+rvv10 (spin) | 500 | Re4O12 | 13.105 | 26 | −313.04232 |  | 0.0034 |
| VASP | r2scan+rvv10 | 500 | Re2O6 | 13.105 | 20 | −156.52187 |  | 0.0037 |
| VASP | r2scan+rvv10 | 600 | Re2O6 | 13.105 | 49 | −156.57553 | −0.082 | 0.0036 |
| VASP | r2scan+rvv10 (spin) | 500 | Re4O12 | 13.140 | 4 | −312.85243 |  | 0.0907 |
| VASP | r2scan+rvv10 (spin) | 600 | Re4O12 | 12.973 | 7 | −313.12726 | 0.095 | 0.0028 |
| VASP | r2scan+rvv10 (spin) | 600 | Re4O12 | 12.974 | 7 | −313.12761 | 0.089 | 0.0028 |
| VASP | r2scan+rvv10 (spin) | 500 | Re4O12 | 12.973 | 8 | −313.04196 |  | 0.0040 |
| VASP | r2scan+rvv10 | 500 | Re4O12 | 12.973 | 8 | −313.04196 |  | 0.0038 |
| VASP | r2scan+rvv10 (spin) | 500 | Re4O12 | 12.973 | 18 | −313.04112 |  | 0.0040 |
| VASP | r2scan+rvv10 (spin) | 500 | Re8O24 | 12.973 | 6 | −626.07976 |  | 0.0048 |
| VASP | r2scan+rvv10 | 600 | Re4O12 | 12.973 | 18 | −313.14989 | 0.048 | 0.0034 |
| VASP | r2scan+rvv10 (spin) | 500 | Re16O56 | 15.255 | 4 | −1302.27314 |  | 0.4659 |
| VASP | r2scan+rvv10 | 600 | Re16O56 | 13.876 | 3 | −1303.02563 | −0.035 | 0.0191 |
| VASP | r2scan+rvv10 | 600 | Re16O56 | 13.876 | 9 | −1303.03037 | −0.004 | 0.0213 |
| VASP | r2scan+rvv10 (spin) | 500 | Re8O28 | 16.329 | 5 | −650.08222 |  | 0.2997 |
| VASP | r2scan+rvv10 | 600 | Re8O28 | 14.189 | 5 | −650.72034 | −0.047 | 0.0331 |
| VASP | r2scan+rvv10 | 600 | Re8O28 | 14.186 | 5 | −650.72207 | −0.002 | 0.0064 |
| VASP | r2scan+rvv10 | 600 | Re8O28 | 14.186 | 16 | −650.72279 | −0.028 | 0.0065 |
| VASP | r2scan+rvv10 (spin) | 500 | Re4O14 | 20.115 | 7 | −323.69409 |  | 0.1888 |
| VASP | r2scan+rvv10 | 600 | Re4O14 | 12.623 | 6 | −324.99042 | 0.502 | 0.2960 |
| VASP | r2scan+rvv10 | 600 | Re4O14 | 12.662 | 6 | −325.02015 | 0.088 | 0.0385 |
| VASP | r2scan+rvv10 | 600 | Re4O14 | 12.662 | 27 | −325.02185 | 0.096 | 0.0412 |
